# A search for the easiest sulfiding for S9: AlAsXeO5

Its self-consistent runs, the preliminary ones and those for corrections included. Energies and band edges depend on the cutoff and k-points, and different programs and functionals share no zero
| Program | Functional | Cutoff (eV) | Cell | Å³/atom | k-points | Energy (eV) | Pressure (GPa) | Largest force (eV/Å) |
| --- | --- | --- | --- | --- | --- | --- | --- | --- |
| VASP | r2scan+rvv10 (spin) | 500 | O8 | 12.975 | 12 | −45.84282 |  | 0.6843 |
| VASP | r2scan+rvv10 (spin) | 600 | O8 | 16.455 | 12 | −46.56322 | 0.073 | 0.0369 |
| VASP | r2scan+rvv10 (spin) | 600 | O8 | 16.382 | 9 | −46.56355 | 0.006 | 0.0039 |
| VASP | r2scan+rvv10 | 500 | O8 | 16.382 | 9 | −40.87446 |  | 0.2180 |
| VASP | r2scan+rvv10 (spin) | 500 | O8 | 16.382 | 9 | −46.54379 |  | 0.1064 |
| VASP | r2scan+rvv10 (spin) | 500 | O8 | 16.382 | 9 | −46.54180 |  | 0.0977 |
| VASP | r2scan+rvv10 (spin) | 500 | O16 | 16.382 | 9 | −93.07049 |  | 0.0945 |
| VASP | r2scan+rvv10 (spin) | 500 | O16 | 16.382 | 10 | −93.08611 |  | 0.0902 |
| VASP | r2scan+rvv10 (spin) | 600 | O8 | 16.382 | 26 | −46.56329 | −0.103 | 0.0045 |
| VASP | r2scan+rvv10 (spin) | 500 | O8 | 12.975 | 24 | −45.84319 |  | 0.6848 |
| VASP | r2scan+rvv10 (spin) | 500 | O8 | 12.975 | 24 | −46.15198 |  | 0.6853 |
| VASP | r2scan+rvv10 (spin) | 500 | O16 | 12.975 | 22 | −92.15458 |  | 0.7489 |
| VASP | r2scan+rvv10 (spin) | 500 | Xe4 | 72.610 | 8 | −93.58586 |  | 0.0000 |
| VASP | r2scan+rvv10 | 600 | Xe4 | 57.810 | 4 | −93.69033 | −0.002 | 0.0000 |
| VASP | r2scan+rvv10 | 600 | Xe4 | 57.743 | 8 | −93.69119 | −0.000 | 0.0000 |
| VASP | r2scan+rvv10 | 600 | Xe4 | 57.743 | 16 | −93.69341 | −0.006 | 0.0000 |
| VASP | r2scan+rvv10 (spin) | 500 | Al1As1O4 | 8.993 | 24 | −57.46980 |  | 0.1347 |
| VASP | r2scan+rvv10 | 600 | Al1As1O4 | 8.895 | 16 | −57.47299 | 0.060 | 0.0092 |
| VASP | r2scan+rvv10 | 600 | Al1As1O4 | 8.895 | 72 | −57.47618 | 0.079 | 0.0066 |
| VASP | r2scan+rvv10 (spin) | 500 | Al3As3O12 | 13.864 | 7 | −171.60221 |  | 0.0363 |
| VASP | r2scan+rvv10 | 600 | Al3As3O12 | 13.292 | 7 | −171.64884 | −0.010 | 0.0197 |
| VASP | r2scan+rvv10 | 600 | Al3As3O12 | 13.292 | 17 | −171.64887 | 0.006 | 0.0193 |
| VASP | r2scan+rvv10 | 600 | S1H2 | 650.000 | 1 | −14.82476 | −0.001 | 0.0002 |
| VASP | r2scan+rvv10 | 600 | O1H2 | 650.000 | 1 | −15.06426 | −0.002 | 0.0012 |
| VASP | r2scan+rvv10 (spin) | 500 | As8O12 | 16.687 | 10 | −209.26788 |  | 0.1628 |
| VASP | r2scan+rvv10 | 600 | As8O12 | 15.283 | 7 | −209.41393 | −0.102 | 0.0162 |
| VASP | r2scan+rvv10 | 600 | As8O12 | 15.283 | 29 | −209.41317 | −0.082 | 0.0165 |
| VASP | r2scan+rvv10 (spin) | 500 | Al8As4O18 | 11.288 | 9 | −295.01124 |  | 0.1865 |
| VASP | r2scan+rvv10 | 600 | Al8As4O18 | 11.131 | 6 | −295.03255 | 0.052 | 0.0201 |
| VASP | r2scan+rvv10 | 600 | Al8As4O18 | 11.131 | 20 | −295.03744 | 0.039 | 0.0189 |
| VASP | r2scan+rvv10 (spin) | 500 | As2Al2O6 | 13.490 | 8 | −99.86267 |  | 0.4387 |
| VASP | r2scan+rvv10 | 600 | As2Al2O6 | 12.342 | 5 | −99.93803 | −0.055 | 0.0359 |
| VASP | r2scan+rvv10 | 600 | As2Al2O6 | 12.313 | 8 | −99.93858 | −0.017 | 0.0018 |
| VASP | r2scan+rvv10 | 600 | As2Al2O6 | 12.313 | 35 | −99.93814 | −0.005 | 0.0011 |
